# A search for the voltage window for S227: MoXeO3

Its self-consistent runs, the preliminary ones and those for corrections included. Energies and band edges depend on the cutoff and k-points, and different programs and functionals share no zero
| Program | Functional | Cutoff (eV) | Cell | Å³/atom | k-points | Energy (eV) | Pressure (GPa) | Largest force (eV/Å) |
| --- | --- | --- | --- | --- | --- | --- | --- | --- |
| VASP | r2scan+rvv10 (spin) | 500 | Xe4 | 72.610 | 8 | −93.58586 |  | 0.0000 |
| VASP | r2scan+rvv10 | 600 | Xe4 | 57.810 | 4 | −93.69033 | −0.002 | 0.0000 |
| VASP | r2scan+rvv10 | 600 | Xe4 | 57.743 | 8 | −93.69119 | −0.000 | 0.0000 |
| VASP | r2scan+rvv10 | 600 | Xe4 | 57.743 | 16 | −93.69341 | −0.006 | 0.0000 |
| VASP | r2scan+rvv10 (spin) | 500 | Mo8O24 | 13.628 | 8 | −418.47208 |  | 0.2303 |
| VASP | r2scan+rvv10 | 600 | Mo8O24 | 12.760 | 5 | −418.72738 | 0.097 | 0.0213 |
| VASP | r2scan+rvv10 | 600 | Mo8O24 | 12.760 | 20 | −418.75493 | 0.045 | 0.0512 |
| VASP | r2scan+rvv10 (spin) | 500 | Xe2 | 71.312 | 8 | −46.79944 |  | 0.0000 |
| VASP | r2scan+rvv10 | 600 | Xe2 | 57.762 | 8 | −46.84561 | −0.001 | 0.0000 |
| VASP | r2scan+rvv10 | 600 | Xe2 | 57.739 | 8 | −46.84560 | 0.002 | 0.0000 |
| VASP | r2scan+rvv10 | 600 | Xe2 | 57.739 | 24 | −46.84673 | −0.006 | 0.0000 |
| VASP | r2scan+rvv10 (spin) | 500 | Mo4O12 | 13.665 | 10 | −209.17917 |  | 0.2299 |
| VASP | r2scan+rvv10 | 600 | Mo4O12 | 12.646 | 8 | −209.39444 | −0.119 | 0.0109 |
| VASP | r2scan+rvv10 | 600 | Mo4O12 | 12.620 | 8 | −209.39530 | 0.013 | 0.0112 |
| VASP | r2scan+rvv10 | 600 | Mo4O12 | 12.620 | 33 | −209.39897 | −0.002 | 0.0308 |
| VASP | r2scan+rvv10 (spin) | 500 | Mo4O12 | 12.693 | 10 | −208.95015 |  | 0.0631 |
| VASP | r2scan+rvv10 | 600 | Mo4O12 | 12.359 | 8 | −208.99247 | −0.015 | 0.0135 |
| VASP | r2scan+rvv10 | 600 | Mo4O12 | 12.359 | 32 | −209.00027 | −0.042 | 0.0364 |
| VASP | r2scan+rvv10 (spin) | 500 | Mo16O44 | 14.506 | 6 | −807.49900 |  | 0.3251 |
| VASP | r2scan+rvv10 (spin) | 600 | Mo16O44 | 14.674 | 6 | −807.84219 | −0.006 | 0.0300 |
| VASP | r2scan+rvv10 (spin) | 600 | Mo16O44 | 14.673 | 6 | −807.84218 | −0.016 | 0.0301 |
| VASP | r2scan+rvv10 (spin) | 500 | Mo16O44 | 14.674 | 8 | −807.51841 |  | 0.0961 |
| VASP | r2scan+rvv10 | 500 | Mo16O44 | 14.674 | 8 | −807.41122 |  | 0.0735 |
| VASP | r2scan+rvv10 (spin) | 500 | Mo16O44 | 14.674 | 8 | −807.50428 |  | 0.1048 |
| VASP | r2scan+rvv10 (spin) | 500 | Mo16O44 | 14.674 | 8 | −807.45642 |  | 0.0725 |
| VASP | r2scan+rvv10 (spin) | 500 | Mo16O44 | 14.674 | 8 | −807.45601 |  | 0.0728 |
| VASP | r2scan+rvv10 (spin) | 500 | Mo16O44 | 14.674 | 8 | −807.51859 |  | 0.0946 |
| VASP | r2scan+rvv10 (spin) | 500 | Mo16O44 | 14.674 | 8 | −807.51864 |  | 0.0951 |
| VASP | r2scan+rvv10 (spin) | 600 | Mo16O44 | 14.674 | 21 | −807.80134 | −0.017 | 0.0377 |
| VASP | r2scan+rvv10 (spin) | 600 | Mo16O44 | 14.674 | 21 | −807.80134 | −0.011 | 0.0377 |
| VASP | r2scan+rvv10 (spin) | 500 | Li8Mo10O34 | 12.416 | 7 | −610.67824 |  | 0.2870 |
| VASP | r2scan+rvv10 | 600 | Li8Mo10O34 | 11.703 | 4 | −611.22697 | −0.035 | 0.0193 |
| VASP | r2scan+rvv10 | 600 | Li8Mo10O34 | 11.703 | 26 | −611.22792 | −0.064 | 0.0238 |
| VASP | r2scan+rvv10 (spin) | 500 | Mo16O46 | 14.401 | 4 | −822.27199 |  | 0.4750 |
| VASP | r2scan+rvv10 (spin) | 600 | Mo16O46 | 14.043 | 6 | −822.72900 | −0.034 | 0.0158 |
| VASP | r2scan+rvv10 (spin) | 600 | Mo16O46 | 14.029 | 6 | −822.72842 | 0.020 | 0.0239 |
| VASP | r2scan+rvv10 (spin) | 500 | Mo16O46 | 14.043 | 9 | −822.56302 |  | 0.0480 |
| VASP | r2scan+rvv10 | 500 | Mo16O46 | 14.043 | 9 | −822.56299 |  | 0.0474 |
| VASP | r2scan+rvv10 (spin) | 500 | Mo16O46 | 14.043 | 9 | −822.56302 |  | 0.0461 |
| VASP | r2scan+rvv10 (spin) | 500 | Mo16O46 | 14.043 | 9 | −822.56302 |  | 0.0459 |
| VASP | r2scan+rvv10 (spin) | 500 | Mo16O46 | 14.043 | 9 | −822.56305 |  | 0.0451 |
| VASP | r2scan+rvv10 (spin) | 500 | Mo16O46 | 14.043 | 9 | −822.56306 |  | 0.0447 |
| VASP | r2scan+rvv10 | 600 | Mo16O46 | 14.043 | 21 | −822.72988 | −0.001 | 0.3047 |
| VASP | r2scan+rvv10 (spin) | 500 | Li2Mo12O34 | 13.904 | 6 | −627.39290 |  | 0.1854 |
| VASP | r2scan+rvv10 (spin) | 600 | Li2Mo12O34 | 13.714 | 6 | −627.74591 | 0.079 | 0.0386 |
| VASP | r2scan+rvv10 (spin) | 600 | Li2Mo12O34 | 13.719 | 6 | −627.74605 | 0.015 | 0.0130 |
| VASP | r2scan+rvv10 (spin) | 500 | Li2Mo12O34 | 13.714 | 10 | −627.58402 |  | 0.0282 |
| VASP | r2scan+rvv10 | 500 | Li2Mo12O34 | 13.714 | 10 | −627.57718 |  | 0.0286 |
| VASP | r2scan+rvv10 (spin) | 500 | Li2Mo12O34 | 13.714 | 10 | −627.58391 |  | 0.0278 |
| VASP | r2scan+rvv10 (spin) | 500 | Li2Mo12O34 | 13.714 | 10 | −627.58741 |  | 0.0292 |
| VASP | r2scan+rvv10 (spin) | 500 | Li2Mo12O34 | 13.714 | 10 | −627.58399 |  | 0.0285 |
| VASP | r2scan+rvv10 (spin) | 500 | Li2Mo12O34 | 13.714 | 10 | −627.58399 |  | 0.0287 |
| VASP | r2scan+rvv10 | 600 | Li2Mo12O34 | 13.714 | 28 | −627.67539 | 0.098 | 0.0381 |
| VASP | r2scan+rvv10 (spin) | 500 | Li4Mo4O14 | 12.332 | 13 | −253.10740 |  | 0.1286 |
| VASP | r2scan+rvv10 | 600 | Li4Mo4O14 | 12.092 | 7 | −253.21920 | −0.041 | 0.0337 |
| VASP | r2scan+rvv10 | 600 | Li4Mo4O14 | 12.092 | 50 | −253.21892 | −0.105 | 0.0351 |
| VASP | r2scan+rvv10 (spin) | 500 | Mo18O50 | 15.200 | 6 | −911.78116 |  | 0.5135 |
| VASP | r2scan+rvv10 (spin) | 600 | Mo18O50 | 14.729 | 6 | −912.45081 | −0.016 | 0.0238 |
| VASP | r2scan+rvv10 (spin) | 600 | Mo18O50 | 14.729 | 6 | −912.45085 | −0.014 | 0.0241 |
| VASP | r2scan+rvv10 (spin) | 500 | Mo18O50 | 14.729 | 8 | −912.09537 |  | 0.0886 |
| VASP | r2scan+rvv10 | 500 | Mo18O50 | 14.729 | 8 | −911.99238 |  | 0.0683 |
| VASP | r2scan+rvv10 (spin) | 500 | Mo18O50 | 14.729 | 8 | −912.09521 |  | 0.0876 |
| VASP | r2scan+rvv10 (spin) | 500 | Mo18O50 | 14.729 | 8 | −912.09084 |  | 0.0917 |
| VASP | r2scan+rvv10 (spin) | 500 | Mo18O50 | 14.729 | 10 | −912.06619 |  | 0.0913 |
| VASP | r2scan+rvv10 (spin) | 500 | Mo18O50 | 14.729 | 8 | −912.09509 |  | 0.0880 |
| VASP | r2scan+rvv10 (spin) | 500 | Mo18O50 | 14.729 | 8 | −912.09512 |  | 0.0875 |
| VASP | r2scan+rvv10 | 600 | Mo18O50 | 14.729 | 18 | −912.30134 | 0.010 | 0.0560 |
| VASP | r2scan+rvv10 (spin) | 500 | Li12Mo6O24 | 13.606 | 4 | −444.86983 |  | 0.0862 |
| VASP | r2scan+rvv10 | 600 | Li12Mo6O24 | 13.253 | 4 | −445.01858 | −0.017 | 0.0132 |
| VASP | r2scan+rvv10 | 600 | Li12Mo6O24 | 13.253 | 12 | −445.01811 | −0.117 | 0.0130 |
| VASP | r2scan+rvv10 (spin) | 500 | Mo17O47 | 13.622 | 5 | −859.38102 |  | 0.8182 |
